# Thermodynamic integration for S11: Lu3B8Sb5O24

Its self-consistent runs, the preliminary ones and those for corrections included. Energies and band edges depend on the cutoff and k-points, and different programs and functionals share no zero
| Program | Functional | Cutoff (eV) | Cell | Å³/atom | k-points | Energy (eV) | Pressure (GPa) | Largest force (eV/Å) |
| --- | --- | --- | --- | --- | --- | --- | --- | --- |
| VASP | r2scan+rvv10 | 600 | Lu3Sb5B8O24 | 11.926 | 14 | −534.37083 | −0.175 | 0.0259 |
| VASP | r2scan+rvv10 | 600 | Lu3Sb5B8O24 | 15.093 | 6 | −513.41017 | −4.254 | 7.4794 |
| VASP | r2scan+rvv10 | 600 | Lu6Sb10B16O48 | 13.675 | 3 | −1022.35434 | −0.601 | 11.5291 |
| VASP | r2scan+rvv10 | 600 | Lu6Sb10B16O48 | 18.054 | 3 | −1003.22635 | −3.102 | 12.1378 |
| VASP | r2scan+rvv10 | 600 | Lu6Sb10B16O48 | 11.886 | 3 | −1061.60109 | 2.288 | 5.0062 |
| VASP | r2scan+rvv10 | 600 | Lu3Sb5B8O24 | 17.163 | 6 | −510.02766 | −2.553 | 8.7725 |
| VASP | r2scan+rvv10 | 600 | Lu6Sb10B16O48 | 18.220 | 3 | −997.67446 | −2.402 | 15.6951 |
| VASP | r2scan+rvv10 | 600 | Lu6Sb10B16O48 | 13.317 | 3 | −1037.10262 | −3.902 | 7.9193 |
| VASP | r2scan+rvv10 | 600 | Lu6Sb10B16O48 | 11.806 | 3 | −1051.83086 | 1.937 | 6.1910 |
| VASP | r2scan+rvv10 | 600 | Lu3Sb5B8O24 | 20.747 | 6 | −497.67458 | −1.502 | 11.0857 |
| VASP | r2scan+rvv10 | 600 | Lu6Sb10B16O48 | 12.711 | 3 | −1052.77193 | −3.545 | 6.8000 |
| VASP | r2scan+rvv10 | 600 | Lu6Sb10B16O48 | 12.123 | 3 | −1061.50431 | 0.196 | 3.9092 |
| VASP | r2scan+rvv10 | 600 | Lu6Sb10B16O48 | 12.013 | 3 | −1053.84375 | 1.480 | 5.1843 |
| VASP | r2scan+rvv10 | 600 | Lu3Sb5B8O24 | 17.267 | 6 | −504.83854 | −0.027 | 11.2174 |
